# Phonons of CdSi6Pb8O21 in DFT: Sr2CdSi6Pb3O18

Calculated with VASP (r²SCAN+rVV10) and phonopy.

## The displacements

| Run | Atom | Displacement (Å) | Energy above the undisplaced cell (meV) | Restoring force over displacement (eV/Å²) | Electronic steps |
| --- | --- | --- | --- | --- | --- |
| 1 | O 1 | 0.0100 −0.0173 0.0000 | 3.97 | 13.457 | 9 |
| 2 | O 1 | 0.0070 0.0040 0.0183 | 6.80 | 27.626 | 9 |
| 3 | O 2 | −0.0200 0.0000 0.0000 | 2.62 | 9.340 | 9 |
| 4 | O 2 | 0.0100 −0.0173 0.0000 | 5.10 | 19.202 | 9 |
| 5 | O 2 | 0.0070 0.0040 0.0183 | 3.30 | 9.824 | 11 |
| 6 | O 4 | −0.0200 0.0000 0.0000 | 6.97 | 26.355 | 9 |
| 7 | O 4 | 0.0100 −0.0173 0.0000 | 2.89 | 8.083 | 9 |
| 8 | O 4 | 0.0070 0.0040 0.0183 | 3.39 | 14.096 | 9 |
| 9 | O 6 | −0.0200 0.0000 0.0000 | 3.40 | 9.244 | 9 |
| 10 | O 6 | 0.0100 −0.0173 0.0000 | 3.16 | 7.323 | 9 |
| 11 | O 6 | 0.0070 0.0040 0.0183 | 7.58 | 35.013 | 9 |
| 12 | Si 43 | −0.0200 0.0000 0.0000 | 11.09 | 46.473 | 9 |
| 13 | Si 43 | 0.0100 −0.0173 0.0000 | 10.14 | 42.586 | 9 |
| 14 | Si 43 | 0.0070 0.0040 0.0183 | 9.36 | 40.850 | 9 |
| 15 | Cd 55 | 0.0070 0.0040 0.0183 | 3.96 | 12.899 | 9 |
| 16 | Pb 57 | −0.0200 0.0000 0.0000 | 4.38 | 11.952 | 9 |
| 17 | Pb 57 | 0.0100 −0.0173 0.0000 | 2.07 | 6.731 | 9 |
| 18 | Pb 57 | 0.0070 0.0040 0.0183 | 2.30 | 5.602 | 9 |
| 19 | Pb 58 | 0.0070 0.0040 0.0183 | 2.59 | 6.202 | 9 |
| 20 | O 1 | −0.0100 0.0173 0.0000 | 4.09 | 13.142 | 9 |
| 21 | O 1 | −0.0070 −0.0040 −0.0183 | 6.72 | 26.257 | 9 |
| 22 | O 2 | 0.0200 0.0000 0.0000 | 3.93 | 9.711 | 9 |
| 23 | O 2 | −0.0100 0.0173 0.0000 | 5.11 | 18.174 | 9 |
| 24 | O 2 | −0.0070 −0.0040 −0.0183 | 3.37 | 9.793 | 9 |
| 25 | O 4 | 0.0200 0.0000 0.0000 | 6.02 | 24.912 | 9 |
| 26 | O 4 | −0.0100 0.0173 0.0000 | 3.15 | 8.381 | 11 |
| 27 | O 4 | −0.0070 −0.0040 −0.0183 | 4.99 | 14.101 | 9 |
| 28 | O 6 | 0.0200 0.0000 0.0000 | 3.05 | 9.274 | 9 |
| 29 | O 6 | −0.0100 0.0173 0.0000 | 2.45 | 7.025 | 9 |
| 30 | O 6 | −0.0070 −0.0040 −0.0183 | 8.58 | 32.211 | 11 |
| 31 | Si 43 | 0.0200 0.0000 0.0000 | 9.94 | 45.012 | 9 |
| 32 | Si 43 | −0.0100 0.0173 0.0000 | 9.80 | 43.467 | 9 |
| 33 | Si 43 | −0.0070 −0.0040 −0.0183 | 9.94 | 41.993 | 9 |
| 34 | Pb 57 | 0.0200 0.0000 0.0000 | 3.29 | 12.603 | 9 |
| 35 | Pb 57 | −0.0100 0.0173 0.0000 | 3.32 | 6.453 | 9 |
| 36 | Pb 57 | −0.0070 −0.0040 −0.0183 | 2.64 | 5.382 | 9 |
| 37 | Pb 58 | −0.0070 −0.0040 −0.0183 | 2.70 | 6.448 | 9 |
| 38 | Cd 55 | −0.0070 −0.0040 −0.0183 | 3.95 | 12.873 | 11 |

## The run that the report quotes

```
DAV:   3    -0.143661396407E+04    0.53969E-03   -0.37056E-01  1248   0.241E+00    0.102E+00
DAV:   4    -0.143659789860E+04    0.16065E-01   -0.51170E-02  1248   0.110E+00    0.655E-01
DAV:   5    -0.143659646187E+04    0.14367E-02   -0.22127E-02  1272   0.538E-01    0.120E-01
DAV:   6    -0.143659644218E+04    0.19689E-04   -0.15097E-03  1184   0.134E-01    0.517E-02
DAV:   7    -0.143659646601E+04   -0.23828E-04   -0.18578E-04  1272   0.672E-02    0.316E-02
DAV:   8    -0.143659647275E+04   -0.67383E-05   -0.54014E-05  1112   0.235E-02    0.151E-02
DAV:   9    -0.143659647321E+04   -0.45708E-06   -0.87786E-06   712   0.210E-02
   1 F= -.14365965E+04 E0= -.14365965E+04  d E =-.351232E-22
```

```
  FREE ENERGIE OF THE ION-ELECTRON SYSTEM (eV)
  ---------------------------------------------------
  free  energy   TOTEN  =     -1436.59647321 eV

  energy  without entropy=    -1436.59647321  energy(sigma->0) =    -1436.59647321
 POSITION                                       TOTAL-FORCE (eV/Angst)
 -----------------------------------------------------------------------------------
     -3.81799      0.00000      9.60447         0.015408     -0.000772     -0.000559
      2.26845     -6.37239      8.59594        -0.030766     -0.022505      0.018403
      6.82113     -5.20159      9.60447        -0.002803     -0.005304      0.001980
     -1.67655      0.35107     11.11740         0.032135     -0.004434      0.033038
     -2.26845      0.70034      4.21003         0.032171      0.022650     -0.018741
     -6.55413     -0.82732      0.60625         0.013840      0.015873      0.027370
      2.35155     -3.25367     12.19972        -0.111017      0.072219     -0.094865
     -3.17139     -4.45038      2.19296         0.000508      0.040943      0.019786
     -2.64369     -2.13567     10.61301        -0.019463      0.016342     -0.018493
      1.14232      1.27640     11.11740        -0.017330     -0.027290      0.035199
      1.90899     -3.30647      9.60447        -0.070583      0.004833     -0.011769
      3.99354     -6.08170      5.79674        -0.024448      0.004292     -0.028071
      1.14231     -1.27639      8.09155        -0.016488      0.016599     -0.023130
      1.67655     -6.02312      1.68857        -0.011289     -0.003206     -0.032997
     -6.82113     -0.47045      3.20149         0.005109      0.006318     -0.001232
      2.64369     -3.53637      2.19296         0.037373     -0.023552      0.016521
      1.64199     -3.66334      7.00923        -0.009424      0.027089      0.033091
     -2.35155     -2.41837      0.60625         0.007444     -0.018041      0.036425
      3.81799     -5.67204      3.20149        -0.008603      0.001641     -0.001873
      1.67656     -5.32097      4.71441        -0.018771      0.004034      0.036080
     -1.14232     -6.94845      1.68857         0.003965      0.014778     -0.033950
      6.55413     -4.84472     12.19972         0.003115     -0.023486     -0.032036
      0.53424     -1.62748     11.11740        -0.419836      0.175820      0.074754
      0.53423      1.62747      8.09155        -0.015065     -0.015730     -0.033765
     -5.83073     -5.26239      0.60625        -0.019461     -0.002996      0.014540
     -2.56059     -5.25439      7.00923        -0.018145     -0.017399      0.028806
      4.38443     -5.15073     10.61301         0.038264      0.010444     -0.018665
      3.17139     -1.22167     10.61301        -0.273500     -0.215306      0.038029
      5.83073     -0.40965     12.19972         0.035606      0.005620     -0.028839
     -3.17139     -6.89371      4.21003         0.003887     -0.037584     -0.015994
     -3.99354      0.40965      7.00923         0.028638     -0.003645      0.028273
     -0.53424     -4.04457      1.68857         0.013309     -0.012502     -0.032341
      3.17139      1.22167      8.59594        -0.007071      0.046016      0.013368
     -1.67656     -0.35107      8.09155         0.024237     -0.005849     -0.032006
      0.52770     -2.31470      4.21003        -0.035067      0.016670     -0.017607
     -1.64199     -2.00870      5.79674         0.008452     -0.024182     -0.026490
     -1.14231     -4.39565      4.71441         0.005974     -0.017796      0.036543
     -1.90899     -2.36557      3.20149         0.004323     -0.006772      0.002443
     -0.52770     -3.35734      8.59594         0.036146     -0.012047      0.026477
     -4.38443     -0.52131      2.19296        -0.035962     -0.019878      0.016436
     -0.53423     -7.29951      4.71441         0.014121      0.014572      0.035808
      2.56059     -0.41765      5.79674         0.012391      0.020952     -0.033975
      1.98726     -2.30539     10.93407         0.953018      0.019698      0.002254
     -2.00726     -3.36665      1.87190        -0.021085     -0.026770     -0.001063
     -3.00016      0.58565      8.27488         0.004719      0.035616      0.005014
     -3.00015     -0.58564     10.93407        -0.006925     -0.029299     -0.001091
      0.99289     -2.89104      8.27488        -0.032392     -0.020890     -0.029041
     -5.90503     -0.05502      1.87190         0.033154     -0.000580      0.007305
     -0.99289     -2.78101      4.53108         0.034509      0.006157     -0.006518
      6.91939     -6.20268      8.27488         0.031955     -0.031349      0.003627
      5.90503     -5.61703     10.93407        -0.040728      0.009521     -0.006495
     -6.91939      0.53064      4.53108        -0.026015      0.025958     -0.002145
      3.00016     -6.25769      4.53108        -0.011933     -0.034024     -0.004819
      3.00015     -5.08641      1.87190        -0.019628      0.031332      0.012630
      0.00000     -5.67204      3.20149        -0.001279      0.000230     -0.001954
      0.00000      0.00000      9.60447        -0.008224      0.031909     -0.022713
      2.40990     -5.84264     11.28699         0.031567     -0.007768      0.003565
      0.00000     -5.67205      6.58962        -0.000829     -0.003137      0.000584
     -3.55944     -6.50633      1.51898         0.040978      0.011474     -0.008711
      3.55944     -0.83428      7.92196        -0.027953      0.009492      0.025571
      2.50223     -3.00662      4.88400        -0.030188     -0.018666      0.002538
     -0.00000      0.00001      6.21635         0.000851      0.001859     -0.006354
      3.55944      0.83428     11.28699        -0.035562     -0.060026     -0.010119
     -3.55944     -4.83776      4.88400         0.033640     -0.017876      0.001395
      1.05721     -2.17234      1.51898        -0.007167     -0.037199     -0.005357
     -2.50223     -2.66542      7.92196         0.024693      0.019985     -0.007277
      3.85492     -5.00836      7.92196         0.003771     -0.036236     -0.001763
      4.91213     -2.83602     12.61933        -0.034017      0.012886     -0.026763
     -4.91213     -2.83603      0.18663        -0.008839      0.034365      0.029857
     -3.85492     -0.66369      4.88400        -0.003102      0.037251      0.004038
     -2.40990      0.17060      1.51898        -0.028660      0.017974     -0.002529
     -1.05721     -3.49971     11.28699        -0.059658      0.000686      0.010364
 -----------------------------------------------------------------------------------
    total drift:                                0.000281      0.000158      0.000255
```

## Frequencies at the wave vectors that the supercell holds, in THz

Further known sources of error: the phonons' missing dipole–dipole term.
